# More states and competing phases in DFT: BaZn3Au5

DFT here is VASP in r²SCAN+rVV10.

Zn3Au5, as DFT relaxed it:
Ibam; a 5.487, b 10.968, c 33.953, α 90.0, β 90.0, γ 90.0
Zn 16k 0.286 0.147 0.312
Zn 16k 0.201 0.358 0.437
Zn 8h 0.500 0.500 0.376
Zn 4c 0.000 0.000 0.500
Zn 4a 0.000 0.000 0.250
Au 16k 0.490 0.258 0.375
Au 16k 0.204 0.103 0.439
Au 16k 0.215 0.097 0.187
Au 8j 0.445 0.261 0.500
Au 8i 0.500 0.000 0.376
Au 8g 0.500 0.259 0.250
Au 4d 0.500 0.000 0.500
Au 4b 0.500 0.000 0.250
Zn has 8 to 11 neighbours at 2.62–3.06 Å; Au has 12 or 13 neighbours at 2.62–3.20 Å.

The relaxation of Zn3Au5 on the coarser k-mesh, printed by the script:
step    energy/eV  volume/Å³  force/(eV/Å)  pressure/GPa  cycles
   1  -2193.59072   1043.599        0.1016        -2.893      21
   2  -2193.83039   1021.676         0.012        -0.017      28

VASP's OSZICAR for Zn3Au5, on the final 6×3×2 k-mesh:
       N       E                     dE             d eps       ncg     rms          rms(c)
DAV:   1    -0.219402500367E+04   -0.21940E+04   -0.24078E+01 32895   0.245E+01    0.201E+01
DAV:   2    -0.219314739014E+04    0.87761E+00   -0.39809E+00 34290   0.223E+01    0.153E+01
DAV:   3    -0.219338754579E+04   -0.24016E+00   -0.17714E+00 35505   0.305E+01    0.740E+00
DAV:   4    -0.219338421364E+04    0.33321E-02   -0.12794E+00 35880   0.290E+01    0.280E+00
DAV:   5    -0.219318328732E+04    0.20093E+00   -0.43972E-01 38070   0.139E+01    0.100E+00
DAV:   6    -0.219319606552E+04   -0.12778E-01   -0.22290E-01 32100   0.368E+00    0.536E-01
DAV:   7    -0.219319777278E+04   -0.17073E-02   -0.55418E-02 29580   0.280E+00    0.394E-01
DAV:   8    -0.219319858863E+04   -0.81585E-03   -0.13240E-02 33075   0.122E+00    0.294E-01
DAV:   9    -0.219319890865E+04   -0.32002E-03   -0.41050E-03 32235   0.589E-01    0.198E-01
DAV:  10    -0.219319893785E+04   -0.29195E-04   -0.15084E-03 23925   0.554E-01    0.734E-02
DAV:  11    -0.219319892055E+04    0.17299E-04   -0.40223E-04 23040   0.217E-01    0.431E-02
DAV:  12    -0.219319890308E+04    0.17469E-04   -0.13748E-04 16080   0.178E-01
   1 F= -.21931989E+04 E0= -.21931588E+04  d E =-.802660E-01

Zn3Au4, as DFT relaxed it:
R-3; a 11.849, b 11.849, c 5.442, α 90.0, β 90.0, γ 120.0
Zn 18f 0.717 0.152 0.023
Au 3b 0.000 0.000 0.500
Au 3a 0.000 0.000 0.000
Au 18f 0.132 0.414 0.483
Zn has 9 neighbours at 2.68–3.02 Å; Au has 12 or 14 neighbours at 2.68–3.23 Å.

The relaxation of Zn3Au4 on the coarser k-mesh, printed by the script:
step   energy/eV  volume/Å³  force/(eV/Å)  pressure/GPa  cycles
   1  -449.10467    224.519         0.029        -2.407      12
   2  -449.13886    220.333        0.0032         0.106      13
   3  -449.13901    220.467        0.0024        -0.856      17
   4  -449.13722     220.07        0.0078          0.33      15
   5    -449.139    220.307        0.0027         0.333      17
   6  -449.13904    220.389        0.0019         0.195      26
   7  -449.13908    220.496        0.0014         0.098      18
   8  -449.13907    220.605        0.0009        -0.164      17
   9  -449.13908    220.536        0.0004         0.041      23

VASP's OSZICAR for Zn3Au4, on the final 7×6×6 k-mesh:
       N       E                     dE             d eps       ncg     rms          rms(c)
DAV:   1    -0.449183803584E+03   -0.44918E+03   -0.48990E+00 42104   0.530E+01    0.776E+00
DAV:   2    -0.449062737529E+03    0.12107E+00   -0.30302E+00 48560   0.416E+01    0.909E+00
DAV:   3    -0.449093099655E+03   -0.30362E-01   -0.31797E-01 53816   0.668E+00    0.829E+00
DAV:   4    -0.449088446539E+03    0.46531E-02   -0.30817E-02 59192   0.298E+00    0.277E+00
DAV:   5    -0.449087385290E+03    0.10612E-02   -0.11236E-02 52504   0.178E+00    0.125E+00
DAV:   6    -0.449087310272E+03    0.75017E-04   -0.22925E-03 49928   0.904E-01    0.778E-01
DAV:   7    -0.449087363937E+03   -0.53665E-04   -0.11411E-03 44360   0.539E-01    0.427E-01
DAV:   8    -0.449087469976E+03   -0.10604E-03   -0.10080E-04 52216   0.220E-01    0.246E-01
DAV:   9    -0.449087531011E+03   -0.61035E-04   -0.47212E-05 41104   0.762E-02    0.137E-01
DAV:  10    -0.449087558999E+03   -0.27988E-04   -0.33558E-06 19768   0.244E-02    0.975E-02
DAV:  11    -0.449087608668E+03   -0.49669E-04   -0.63781E-06 21336   0.408E-02    0.320E-02
DAV:  12    -0.449087625447E+03   -0.16779E-04   -0.81090E-06 22104   0.291E-02    0.138E-02
DAV:  13    -0.449087625173E+03    0.27342E-06   -0.30918E-06 19280   0.238E-02
   1 F= -.44908763E+03 E0= -.44907744E+03  d E =-.203650E-01

Zn2Au3, as DFT relaxed it:
Fdd2; a 9.444, b 13.213, c 5.103, α 90.0, β 90.0, γ 90.0
Zn 16b 0.220 0.451 0.121
Au 16b 0.451 0.397 0.415
Au 8a 0.000 0.000 0.926
Zn has 11 neighbours at 2.67–3.07 Å; Au has 12 neighbours at 2.67–3.07 Å.

The relaxation of Zn2Au3 on the coarser k-mesh, printed by the script:
step   energy/eV  volume/Å³  force/(eV/Å)  pressure/GPa  cycles
   1  -332.54798    162.462        0.1147        -2.732      11
   2  -332.58703    158.914        0.0096        -0.016      18
   3  -332.58728    158.864        0.0089         0.641      13
   4  -332.58639    159.307        0.0179         -0.13      22
   5  -332.58727    159.271        0.0018        -0.159      20
   6  -332.58744    159.189        0.0014        -0.062      17

VASP's OSZICAR for Zn2Au3, on the final 8×7×5 k-mesh:
       N       E                     dE             d eps       ncg     rms          rms(c)
DAV:   1    -0.332610652475E+03   -0.33261E+03   -0.41607E+00 31408   0.806E+01    0.723E+00
DAV:   2    -0.332460058313E+03    0.15059E+00   -0.33200E+00 42904   0.508E+01    0.848E+00
DAV:   3    -0.332481821476E+03   -0.21763E-01   -0.25682E-01 47064   0.619E+00    0.714E+00
DAV:   4    -0.332475488395E+03    0.63331E-02   -0.36473E-02 48816   0.350E+00    0.293E+00
DAV:   5    -0.332473845861E+03    0.16425E-02   -0.98346E-03 40672   0.119E+00    0.992E-01
DAV:   6    -0.332473837321E+03    0.85398E-05   -0.18339E-03 48648   0.510E-01    0.681E-01
DAV:   7    -0.332474340700E+03   -0.50338E-03   -0.71060E-04 42024   0.304E-01    0.262E-01
DAV:   8    -0.332474535298E+03   -0.19460E-03   -0.31858E-05 36936   0.149E-01    0.166E-01
DAV:   9    -0.332474659420E+03   -0.12412E-03   -0.82583E-05 34936   0.794E-02    0.891E-02
DAV:  10    -0.332474740691E+03   -0.81272E-04   -0.11854E-05 23896   0.437E-02    0.395E-02
DAV:  11    -0.332474783188E+03   -0.42497E-04   -0.19291E-06 16504   0.305E-02    0.103E-02
DAV:  12    -0.332474795661E+03   -0.12473E-04   -0.43164E-06 16544   0.305E-02    0.423E-03
DAV:  13    -0.332474795695E+03   -0.33659E-07   -0.18858E-06 16224   0.249E-02
   1 F= -.33247480E+03 E0= -.33247009E+03  d E =-.941583E-02
